# The linear electro-optic effect: AlAg10B5Se6S8, polymorph F1

The nominal charges in AlAg10B5Se6S8 are Al +3, Ag +1, B +3, Se -2 and S -2.

## Ordering F1-1 (P1)

It stands for 94% of the polymorph at 300 K. Its modes are its own, so what follows isn't averaged with other orderings.

The modes are from r²SCAN+rVV10, and the response to a field from r²SCAN, in our DFT code.

A field changes the inverse of ε∞ by r times the field, which is the linear electro-optic effect. In a field too fast for the crystal to change its shape, r has two parts. The electrons' is −4d/n⁴ along a principal axis, from the second-harmonic tensor d that was calculated with the piezoelectricity. In pm/V, with the light's pairs xx, yy, zz, yz, xz and xy as rows and the field along x, y and z as columns, it is:

```
 0.526   0.446  -0.698
-0.182   0.575   0.023
 0.107   0.119   0.958
-0.032   0.045   0.147
-0.662  -0.043   0.028
 0.403  -0.193  -0.014
```

The ions' part comes from modes that both carry a dipole p and have a Raman tensor R. A field E moves the mode by p·E/ω², which changes ε∞ by 4πR/V times that. The dipoles and tensors are those calculated for the infrared and Raman spectra. Each mode gives the following to r₄₂, the largest entry of the whole, and to its own largest entry, in pm/V:

| cm⁻¹ | Symmetry | Size of p (e/√amu) | Size of R (Å²/√amu) | To r₄₂ | Its largest |
| --- | --- | --- | --- | --- | --- |
| 17.6 | A | 0.1026 | 1.227 | -1.8735 | 1.8735 |
| 23.0 | A | 0.0979 | 0.985 | -0.2544 | 1.2746 |
| 27.7 | A | 0.1512 | 0.712 | -0.1616 | 0.6615 |
| 31.7 | A | 0.0241 | 0.366 | 0.0002 | 0.0563 |
| 32.5 | A | 0.0783 | 1.442 | -0.0318 | 0.6201 |
| 36.0 | A | 0.0576 | 1.283 | 0.1037 | 0.2473 |
| 37.7 | A | 0.0860 | 1.319 | -0.0323 | 0.6140 |
| 42.2 | A | 0.1438 | 0.948 | -0.1156 | 0.4437 |
| 43.5 | A | 0.0623 | 0.374 | -0.0007 | 0.0684 |
| 44.8 | A | 0.0891 | 0.875 | -0.0118 | 0.3172 |
| 46.0 | A | 0.1302 | 1.034 | -0.0144 | 0.4098 |
| 50.8 | A | 0.1126 | 1.209 | -0.0284 | 0.3150 |
| 54.0 | A | 0.0770 | 0.811 | -0.0645 | 0.0957 |
| 55.4 | A | 0.0914 | 0.887 | 0.0312 | 0.1820 |
| 55.9 | A | 0.1063 | 0.632 | -0.0056 | 0.1498 |
| 58.9 | A | 0.0441 | 1.654 | 0.0109 | 0.1554 |
| 61.3 | A | 0.0150 | 1.338 | -0.0017 | 0.0220 |
| 62.9 | A | 0.0899 | 0.672 | 0.0051 | 0.0533 |
| 66.1 | A | 0.0805 | 0.868 | 0.0406 | 0.0843 |
| 69.0 | A | 0.1073 | 0.856 | -0.0323 | 0.0982 |
| 72.6 | A | 0.0772 | 0.495 | -0.0015 | 0.0433 |
| 76.9 | A | 0.0819 | 1.128 | -0.0232 | 0.1136 |
| 81.1 | A | 0.0727 | 1.421 | -0.0465 | 0.0851 |
| 83.3 | A | 0.1413 | 1.376 | -0.0341 | 0.1954 |
| 89.6 | A | 0.3276 | 0.894 | 0.0727 | 0.1452 |
| 91.2 | A | 0.0921 | 1.447 | 0.0013 | 0.1175 |
| 96.6 | A | 0.0912 | 1.765 | -0.0079 | 0.0891 |
| 100.7 | A | 0.1181 | 1.514 | 0.0050 | 0.1253 |
| 102.2 | A | 0.0578 | 1.854 | 0.0496 | 0.0598 |
| 109.5 | A | 0.2149 | 1.426 | 0.0024 | 0.1959 |
| 111.6 | A | 0.1945 | 2.060 | 0.0043 | 0.2189 |
| 115.3 | A | 0.1044 | 1.362 | 0.0023 | 0.0601 |
| 127.0 | A | 0.0614 | 3.516 | 0.0016 | 0.1034 |
| 127.3 | A | 0.1122 | 1.798 | 0.0140 | 0.0823 |
| 129.6 | A | 0.2490 | 1.542 | -0.0159 | 0.1187 |
| 135.9 | A | 0.1360 | 3.759 | -0.0718 | 0.1291 |
| 136.4 | A | 0.1208 | 2.860 | 0.0396 | 0.0988 |
| 142.2 | A | 0.0896 | 1.011 | -0.0001 | 0.0282 |
| 146.4 | A | 0.1832 | 2.645 | -0.0098 | 0.1459 |
| 151.7 | A | 0.2237 | 1.366 | 0.0186 | 0.0695 |
| 154.7 | A | 0.2093 | 2.107 | -0.0910 | 0.1319 |
| 160.5 | A | 0.1825 | 2.148 | -0.0215 | 0.0479 |
| 163.7 | A | 0.1894 | 2.338 | 0.0006 | 0.1100 |
| 165.6 | A | 0.1002 | 2.878 | -0.0137 | 0.0586 |
| 171.3 | A | 0.0936 | 1.819 | 0.0055 | 0.0337 |
| 177.5 | A | 0.1216 | 1.399 | -0.0079 | 0.0327 |
| 180.2 | A | 0.1456 | 2.030 | -0.0038 | 0.0700 |
| 182.1 | A | 0.0967 | 2.330 | 0.0004 | 0.0559 |
| 189.7 | A | 0.2480 | 1.338 | 0.0041 | 0.0665 |
| 194.9 | A | 0.1140 | 2.461 | 0.0029 | 0.0304 |
| 199.2 | A | 0.1017 | 1.686 | 0.0001 | 0.0293 |
| 200.0 | A | 0.0572 | 2.705 | -0.0088 | 0.0215 |
| 212.7 | A | 0.0533 | 2.572 | 0.0022 | 0.0212 |
| 216.0 | A | 0.0753 | 1.691 | 0.0026 | 0.0119 |
| 221.7 | A | 0.1322 | 3.007 | -0.0017 | 0.0530 |
| 234.4 | A | 0.0745 | 2.908 | -0.0029 | 0.0218 |
| 236.6 | A | 0.1167 | 3.829 | -0.0072 | 0.0640 |
| 245.6 | A | 0.1410 | 2.250 | -0.0015 | 0.0218 |
| 255.1 | A | 0.1453 | 2.684 | -0.0105 | 0.0335 |
| 265.5 | A | 0.1192 | 2.532 | -0.0016 | 0.0233 |
| 276.4 | A | 0.1559 | 6.165 | -0.0092 | 0.0874 |
| 285.0 | A | 0.1166 | 3.018 | -0.0050 | 0.0279 |
| 316.7 | A | 0.2737 | 2.300 | -0.0100 | 0.0408 |
| 326.8 | A | 0.4620 | 2.646 | -0.0022 | 0.0719 |
| 333.2 | A | 0.4916 | 1.998 | 0.0000 | 0.0593 |
| 338.5 | A | 0.5104 | 4.190 | -0.0005 | 0.1528 |
| 349.8 | A | 0.1675 | 5.180 | 0.0000 | 0.0499 |
| 358.1 | A | 0.1642 | 4.746 | 0.0057 | 0.0350 |
| 374.2 | A | 0.1500 | 4.608 | -0.0120 | 0.0340 |
| 378.4 | A | 0.3515 | 2.598 | 0.0028 | 0.0311 |
| 401.8 | A | 0.2327 | 2.921 | -0.0079 | 0.0284 |
| 404.8 | A | 0.4080 | 4.636 | 0.0107 | 0.0770 |
| 407.4 | A | 0.3044 | 7.137 | 0.0187 | 0.0861 |
| 454.6 | A | 0.1594 | 2.405 | -0.0013 | 0.0119 |
| 481.5 | A | 0.1041 | 5.315 | -0.0016 | 0.0152 |
| 590.8 | A | 0.6571 | 8.204 | -0.0004 | 0.0810 |
| 619.6 | A | 0.4973 | 1.621 | -0.0072 | 0.0125 |
| 633.1 | A | 0.4973 | 2.237 | -0.0044 | 0.0133 |
| 637.1 | A | 0.5832 | 10.114 | 0.0032 | 0.0948 |
| 686.6 | A | 0.5649 | 3.809 | 0.0039 | 0.0282 |
| 721.5 | A | 0.5373 | 6.344 | 0.0015 | 0.0516 |
| 724.9 | A | 0.5835 | 4.102 | -0.0034 | 0.0238 |
| 804.0 | A | 0.6983 | 4.273 | 0.0071 | 0.0250 |
| 860.5 | A | 1.2139 | 3.612 | -0.0064 | 0.0385 |
| 866.8 | A | 0.8356 | 3.871 | 0.0012 | 0.0275 |
| 932.6 | A | 0.7431 | 3.298 | 0.0026 | 0.0231 |
| 944.2 | A | 0.5546 | 6.304 | -0.0006 | 0.0294 |

Together with the electrons' part, the tensor at zero strain is:

```
-0.737   1.594  -2.106
-0.264  -1.756  -0.796
 0.410  -2.234  -0.252
 0.844  -2.560   0.959
-1.154   0.153   0.645
 1.762  -1.220   0.652
```

So r₄₂ is 0.045 from the electrons plus -2.605 from the ions, or -2.560 pm/V. The estimate for d gives an error of 0.016, an error of 0.848 Å² in each atom's Raman slopes 0.306, the tests of the frequencies 0.012 and the error of ε∞ 0.013, which is 0.307 in quadrature. A slow field also strains the crystal, which adds a part that isn't included. The light's frequency is taken as zero.

The error bars are numerical, and rounded up. They leave out the functional's own error, which is usually the larger, and all effects of temperature.
